# Thermal expansion and heat capacity: Rb3Er2Cl3O12, polymorph S2

The nominal charges in Rb3Er2Cl3O12 are Rb +1, Er +3, Cl +5 and O -2.

The phonons here are calculated in the learned interatomic potential that was used for the structure search.

## Polymorph S2

The structure (P1, 40 atoms) was taken from DFT and relaxed again in the learned potential, since phonons need a structure at rest in the forces that are used. Its volume went from 19.960 to 20.504 Å³ per atom, a change of 2.7%, and the furthest that an atom moved within the cell was 0.257 Å. The conventional cell is then a = 6.257, b = 6.295 and c = 20.925 Å, with α = 93.3°, β = 94.7° and γ = 90.1°.

The force constants come from moving each of the 40 atoms of the primitive cell by ±0.02 Å along three axes, in a supercell of 2120 atoms whose shortest repeat is 36.5 Å. On a mesh of 12×12×4 wave vectors, which avoids Γ, the frequencies reach 47.68 THz and average 7.53 THz. The lowest is 0.13 THz, so none on this mesh is imaginary.

The softest interpolated modes were calculated again in supercells that hold their wave vectors, which are given in the conventional cell's reciprocal axes.

| q | Atoms in the supercell | Lowest mode as interpolated (THz) | Calculated directly (THz) |
| --- | --- | --- | --- |
| (0, 0, 1/5) | 200 | 0.06i | 0.07 |
| (0, 0, 1/2) | 80 | 0.10i | 0.14 |

The harmonic modes give the following.

| T (K) | Heat capacity at a fixed cell (J/(K mol of atoms)) | Vibrational entropy (J/(K mol of atoms)) |
| --- | --- | --- |
| 50 | 11.13 | 8.45 |
| 100 | 16.56 | 18.12 |
| 150 | 18.98 | 25.35 |
| 200 | 20.31 | 31.01 |
| 250 | 21.13 | 35.63 |
| 300 | 21.69 | 39.54 |
| 350 | 22.11 | 42.91 |
| 400 | 22.44 | 45.89 |
| 450 | 22.72 | 48.55 |
| 500 | 22.96 | 50.96 |
| 600 | 23.35 | 55.18 |
| 700 | 23.64 | 58.80 |
| 800 | 23.87 | 61.97 |
| 900 | 24.05 | 64.79 |
| 1000 | 24.19 | 67.34 |

As a test, six supercells were drawn from the harmonic phonons' own distribution of displacements, with zero-point motion. This is the rms force that the harmonic constants miss in them, as a share of the whole, at the first of 100, 300 and 600 K where it passes 40%. The test's supercell is smaller than the phonons', and has harmonic constants of its own. A large share need not shift an element's mean frequency much.

| T (K) | All atoms of S2 | O | Cl | Rb | Er |
| --- | --- | --- | --- | --- | --- |
| 100 | 94% | 94% | 24% | 32% | 24% |

Polymorph S2's thermal expansion couldn't be calculated. To first order, warming to 300 K would strain it by 1.9% in the mean and 6.9% along one direction, and that theory is used only up to 1.7% and 3%. With the force constants interpolated between the supercell's own wave vectors, S2 has imaginary modes down to 0.10i THz, which are left out of any sum that meets them. At q = (0, 0, 1/2) in the conventional cell's reciprocal axes, interpolation gives 0.10i THz, and a supercell that holds that wave vector gives 0.14 THz. So that mode is an artefact of the interpolation. The potential has no spins, so magnetic order, its heat capacity and its coupling to the lattice are left out. In S2 94% of the rms force at 100 K isn't harmonic, so its values at that temperature and above are rough. No separate long-range electric term is added to the phonons, so the splitting of longitudinal from transverse optical modes is missing at Γ and rough near it. Values above room temperature assume that the phase survives.
